# Tests for magnetic moments: Yb2Os3S8O24

The nominal charges in Yb2Os3S8O24 are Yb +2, Os +4, S +4 and O -2.

Our DFT code, spin-polarised r²SCAN+U with U in eV of Os 3.8, Yb 7.85, polymorph S1, seeded moments: free atoms (some lines and columns)
Crystal: 37 atoms, lattice volume = 491.969 Å³
Starting moments: Σ|m| = 13.26 μB on 5 of 37 sites
SCF iter   1: F=-76449.096936 eV  dr2=5.71e3  M=2.570 μB ∫|m|=3.062 μB
SCF iter   2: F=-82030.183438 eV  dr2=3.98e2  M=6.489 μB ∫|m|=7.844 μB
SCF iter  32: F=-82676.673634 eV  dr2=3.35e0  M=6.000 μB ∫|m|=6.282 μB
SCF iter  62: F=-82679.110172 eV  dr2=5.37e-6  M=6.000 μB ∫|m|=6.289 μB
SCF converged after 62 iterations
Magnetization: 6.0000 μB (147.0000 up, 141.0000 down)
Absolute magnetization: 6.3020 μB (∫|ρ↑−ρ↓|, with the PAW one-centre terms)
E sigma→0 (E₀):  -82679.110172 eV

Our DFT code, spin-polarised r²SCAN+U with U in eV of Os 3.8, Yb 7.85, polymorph S1, seeded moments: nominal charges (some lines and columns)
Crystal: 37 atoms, lattice volume = 491.969 Å³
Starting moments: Σ|m| = 11.4 μB on 3 of 37 sites
SCF iter   1: dr2=6.29e3  M=1.435 μB ∫|m|=1.765 μB
SCF iter   2: dr2=1.17e3  M=7.406 μB ∫|m|=9.330 μB
SCF iter  11: F=-79781.798173 eV  dr2=2.65e3  M=0.554 μB ∫|m|=1.702 μB
SCF iter  20: F=-82679.113057 eV  dr2=1.26e-7  M=6.000 μB ∫|m|=6.290 μB
SCF converged after 20 iterations
Magnetization: 6.0000 μB (147.0000 up, 141.0000 down)
Absolute magnetization: 6.3020 μB (∫|ρ↑−ρ↓|, with the PAW one-centre terms)
E sigma→0 (E₀):  -82679.113057 eV

Our DFT code, spin-polarised r²SCAN+U with U in eV of Os 3.8, Yb 7.85, polymorph S1, seeded moments: last state (some lines and columns)
Crystal: 37 atoms, lattice volume = 491.969 Å³
Starting moments: Σ|m| = 5.04 μB on 7 of 37 sites
SCF iter   1: dr2=5.63e3  M=2.001 μB ∫|m|=2.282 μB
SCF iter   2: dr2=3.90e2  M=3.485 μB ∫|m|=4.055 μB
SCF iter  20: F=-82679.048429 eV  dr2=5.96e-2  M=6.000 μB ∫|m|=6.293 μB
SCF iter  39: F=-82679.110787 eV  dr2=6.55e-6  M=6.000 μB ∫|m|=6.289 μB
SCF converged after 39 iterations
Magnetization: 6.0000 μB (147.0000 up, 141.0000 down)
Absolute magnetization: 6.3012 μB (∫|ρ↑−ρ↓|, with the PAW one-centre terms)
E sigma→0 (E₀):  -82679.110787 eV

Our DFT code, spin-polarised r²SCAN+U with U in eV of Os 3.69, Yb 7.46, polymorph S12, seeded moments: free atoms (some lines and columns)
Crystal: 37 atoms, lattice volume = 521.774 Å³
Starting moments: Σ|m| = 13.54 μB on 6 of 37 sites
SCF iter   1: F=-79187.907279 eV  dr2=3.22e3  M=7.999 μB ∫|m|=8.902 μB
SCF iter   2: F=-82241.388568 eV  dr2=2.43e2  M=8.000 μB ∫|m|=8.874 μB
SCF iter  35: F=-82672.655081 eV  dr2=4.36e0  M=4.000 μB ∫|m|=5.180 μB
SCF iter  69: F=-82677.534687 eV  dr2=2.77e-6  M=6.000 μB ∫|m|=6.828 μB
SCF converged after 69 iterations
Magnetization: 6.0000 μB (147.0000 up, 141.0000 down)
Absolute magnetization: 6.8367 μB (∫|ρ↑−ρ↓|, with the PAW one-centre terms)
E sigma→0 (E₀):  -82677.534687 eV

Our DFT code, spin-polarised r²SCAN+U with U in eV of Os 3.69, Yb 7.46, polymorph S12, seeded moments: nominal charges (some lines and columns)
Crystal: 37 atoms, lattice volume = 521.774 Å³
Starting moments: Σ|m| = 11.62 μB on 4 of 37 sites
SCF iter   1: dr2=3.51e3  M=0.836 μB ∫|m|=1.696 μB
SCF iter   2: dr2=2.80e2  M=10.000 μB ∫|m|=10.317 μB
SCF iter  43: F=-82670.389983 eV  dr2=8.92e0  M=4.000 μB ∫|m|=8.489 μB
SCF iter  85: F=-82677.183326 eV  dr2=8.74e-6  M=4.000 μB ∫|m|=8.346 μB
SCF converged after 85 iterations
Magnetization: 4.0000 μB (146.0000 up, 142.0000 down)
Absolute magnetization: 8.3533 μB (∫|ρ↑−ρ↓|, with the PAW one-centre terms)
E sigma→0 (E₀):  -82677.183326 eV

Our DFT code, spin-polarised r²SCAN+U with U in eV of Os 3.69, Yb 7.46, polymorph S12, seeded moments: last state (some lines and columns)
Crystal: 37 atoms, lattice volume = 521.774 Å³
Starting moments: Σ|m| = 5.31 μB on 8 of 37 sites
SCF iter   1: dr2=3.16e3  M=7.751 μB ∫|m|=8.010 μB
SCF iter   2: dr2=2.35e2  M=1.423 μB ∫|m|=2.620 μB
SCF iter  23: F=-82673.654651 eV  dr2=5.58e0  M=4.000 μB ∫|m|=5.323 μB
SCF iter  44: F=-82677.944977 eV  dr2=6.91e-6  M=4.000 μB ∫|m|=6.235 μB
SCF converged after 44 iterations
Magnetization: 4.0000 μB (146.0000 up, 142.0000 down)
Absolute magnetization: 6.2494 μB (∫|ρ↑−ρ↓|, with the PAW one-centre terms)
E sigma→0 (E₀):  -82677.944977 eV

Our DFT code, spin-polarised r²SCAN+U with U in eV of Os 3.9, Yb 6.95, polymorph S3, seeded moments: free atoms (some lines and columns)
Crystal: 37 atoms, lattice volume = 506.311 Å³
Starting moments: Σ|m| = 13.22 μB on 5 of 37 sites
SCF iter   1: F=-75772.746393 eV  dr2=6.30e3  M=1.439 μB ∫|m|=1.794 μB
SCF iter   2: F=-81268.859905 eV  dr2=1.11e3  M=8.066 μB ∫|m|=9.829 μB
SCF iter  40: F=-82675.328941 eV  dr2=4.21e0  M=1.558 μB ∫|m|=5.058 μB
SCF iter  78: F=-82679.056028 eV  dr2=1.08e-6  M=2.000 μB ∫|m|=5.070 μB
SCF converged after 78 iterations
Magnetization: 1.9998 μB (144.9999 up, 143.0001 down)
Absolute magnetization: 5.0934 μB (∫|ρ↑−ρ↓|, with the PAW one-centre terms)
E sigma→0 (E₀):  -82679.055560 eV

Our DFT code, spin-polarised r²SCAN+U with U in eV of Os 3.9, Yb 6.95, polymorph S3, seeded moments: nominal charges (some lines and columns)
Crystal: 37 atoms, lattice volume = 506.311 Å³
Starting moments: Σ|m| = 11.4 μB on 3 of 37 sites
SCF iter   1: dr2=6.31e3  M=1.233 μB ∫|m|=1.575 μB
SCF iter   2: dr2=1.04e3  M=7.478 μB ∫|m|=9.597 μB
SCF iter  15: F=-82676.962034 eV  dr2=1.97e0  M=5.500 μB ∫|m|=5.756 μB
SCF iter  28: F=-82678.690859 eV  dr2=3.75e-6  M=5.500 μB ∫|m|=5.757 μB
SCF converged after 28 iterations
Magnetization: 5.5000 μB (146.7500 up, 141.2500 down)
Absolute magnetization: 5.7672 μB (∫|ρ↑−ρ↓|, with the PAW one-centre terms)
E sigma→0 (E₀):  -82678.684547 eV

Our DFT code, spin-polarised r²SCAN+U with U in eV of Os 3.9, Yb 6.95, polymorph S3, seeded moments: last state (some lines and columns)
Crystal: 37 atoms, lattice volume = 506.311 Å³
Starting moments: Σ|m| = 4.57 μB on 7 of 37 sites
SCF iter   1: dr2=6.31e3  M=0.174 μB ∫|m|=0.433 μB
SCF iter   2: dr2=1.78e3  M=1.970 μB ∫|m|=3.353 μB
SCF iter  22: F=-82678.503161 eV  dr2=8.77e-1  M=3.916 μB ∫|m|=4.528 μB
SCF iter  42: F=-82679.068379 eV  dr2=7.22e-6  M=4.000 μB ∫|m|=5.065 μB
SCF converged after 42 iterations
Magnetization: 3.9998 μB (145.9999 up, 142.0001 down)
Absolute magnetization: 5.0885 μB (∫|ρ↑−ρ↓|, with the PAW one-centre terms)
E sigma→0 (E₀):  -82679.067863 eV

Our DFT code, spin-polarised r²SCAN+U with U in eV of Os 3.76, Yb 7.42, polymorph S4, seeded moments: free atoms (some lines and columns)
Crystal: 37 atoms, lattice volume = 512.936 Å³
Starting moments: Σ|m| = 13.54 μB on 6 of 37 sites
SCF iter   1: F=-79019.344837 eV  dr2=3.37e3  M=7.999 μB ∫|m|=8.824 μB
SCF iter   2: F=-82224.249285 eV  dr2=2.55e2  M=7.088 μB ∫|m|=8.190 μB
SCF iter  31: F=-82630.853616 eV  dr2=5.05e1  M=0.064 μB ∫|m|=6.734 μB
SCF iter  61: F=-82678.064406 eV  dr2=2.93e-6  M=0.000 μB ∫|m|=6.353 μB
SCF converged after 61 iterations
Magnetization: 0.0000 μB (144.0000 up, 144.0000 down)
Absolute magnetization: 6.3707 μB (∫|ρ↑−ρ↓|, with the PAW one-centre terms)
E sigma→0 (E₀):  -82678.064406 eV

Our DFT code, spin-polarised r²SCAN+U with U in eV of Os 3.76, Yb 7.42, polymorph S4, seeded moments: nominal charges (some lines and columns)
Crystal: 37 atoms, lattice volume = 512.936 Å³
Starting moments: Σ|m| = 11.62 μB on 4 of 37 sites
SCF iter   1: dr2=3.63e3  M=0.907 μB ∫|m|=1.815 μB
SCF iter   2: dr2=3.34e2  M=8.833 μB ∫|m|=9.622 μB
SCF iter  42: F=-82676.685807 eV  dr2=9.29e-1  M=6.000 μB ∫|m|=7.599 μB
SCF iter  83: F=-82677.489693 eV  dr2=5.46e-6  M=6.000 μB ∫|m|=7.339 μB
SCF converged after 83 iterations
Magnetization: 6.0000 μB (147.0000 up, 141.0000 down)
Absolute magnetization: 7.3530 μB (∫|ρ↑−ρ↓|, with the PAW one-centre terms)
E sigma→0 (E₀):  -82677.489693 eV

Our DFT code, spin-polarised r²SCAN+U with U in eV of Os 3.76, Yb 7.42, polymorph S4, seeded moments: last state (some lines and columns)
Crystal: 37 atoms, lattice volume = 512.936 Å³
Starting moments: Σ|m| = 5.26 μB on 8 of 37 sites
SCF iter   1: dr2=3.25e3  M=7.750 μB ∫|m|=8.018 μB
SCF iter   2: dr2=2.49e2  M=0.128 μB ∫|m|=2.592 μB
SCF iter  11: F=-82677.855562 eV  dr2=5.96e-1  M=4.000 μB ∫|m|=6.239 μB
SCF iter  20: F=-82678.071049 eV  dr2=5.93e-6  M=4.000 μB ∫|m|=6.349 μB
SCF converged after 20 iterations
Magnetization: 4.0000 μB (146.0000 up, 142.0000 down)
Absolute magnetization: 6.3677 μB (∫|ρ↑−ρ↓|, with the PAW one-centre terms)
E sigma→0 (E₀):  -82678.071049 eV

Our DFT code, spin-polarised r²SCAN+U with U in eV of Os 3.68, Yb 4.0 (a trial value), polymorph S5, seeded moments: free atoms (some lines and columns)
Crystal: 37 atoms, lattice volume = 533.453 Å³
Starting moments: Σ|m| = 13.41 μB on 5 of 37 sites
SCF iter   1: F=-76557.492042 eV  dr2=5.47e3  M=1.613 μB ∫|m|=2.005 μB
SCF iter   2: F=-79347.770341 eV  dr2=3.32e3  M=3.034 μB ∫|m|=4.550 μB
SCF iter  11: F=-82664.076822 eV  dr2=1.25e1  M=2.000 μB ∫|m|=4.655 μB
SCF iter  20: F=-82677.754558 eV  dr2=1.26e-6  M=2.000 μB ∫|m|=6.370 μB
SCF converged after 20 iterations
Magnetization: 2.0000 μB (145.0000 up, 143.0000 down)
Absolute magnetization: 6.3777 μB (∫|ρ↑−ρ↓|, with the PAW one-centre terms)
E sigma→0 (E₀):  -82677.750505 eV

Our DFT code, spin-polarised r²SCAN+U with U in eV of Os 3.68, Yb 4.0 (a trial value), polymorph S5, seeded moments: nominal charges (some lines and columns)
Crystal: 37 atoms, lattice volume = 533.453 Å³
Starting moments: Σ|m| = 11.4 μB on 3 of 37 sites
SCF iter   1: dr2=5.50e3  M=1.408 μB ∫|m|=1.798 μB
SCF iter   2: dr2=8.37e2  M=5.685 μB ∫|m|=8.475 μB
SCF iter  14: F=-82677.264669 eV  dr2=3.52e-1  M=5.998 μB ∫|m|=6.344 μB
SCF iter  26: F=-82677.751899 eV  dr2=7.30e-6  M=5.836 μB ∫|m|=6.387 μB
SCF converged after 26 iterations
Magnetization: 5.8363 μB (146.9182 up, 141.0818 down)
Absolute magnetization: 6.3937 μB (∫|ρ↑−ρ↓|, with the PAW one-centre terms)
E sigma→0 (E₀):  -82677.746813 eV

Our DFT code, spin-polarised r²SCAN+U with U in eV of Os 3.68, Yb 4.0 (a trial value), polymorph S5, seeded moments: last state (some lines and columns)
Crystal: 37 atoms, lattice volume = 533.453 Å³
Starting moments: Σ|m| = 5.8 μB on 6 of 37 sites
SCF iter   1: dr2=5.45e3  M=0.577 μB ∫|m|=0.825 μB
SCF iter   2: dr2=1.41e2  M=2.689 μB ∫|m|=3.393 μB
SCF iter  27: F=-82677.388840 eV  dr2=8.11e-1  M=4.000 μB ∫|m|=4.835 μB
SCF iter  52: F=-82678.079118 eV  dr2=5.64e-6  M=3.999 μB ∫|m|=4.944 μB
SCF converged after 52 iterations
Magnetization: 3.9989 μB (145.9995 up, 142.0005 down)
Absolute magnetization: 4.9687 μB (∫|ρ↑−ρ↓|, with the PAW one-centre terms)
E sigma→0 (E₀):  -82678.079056 eV

Our DFT code, spin-polarised r²SCAN+U with U in eV of Os 3.77, Yb 6.44, polymorph S6, seeded moments: free atoms (some lines and columns)
Crystal: 37 atoms, lattice volume = 488.170 Å³
Starting moments: Σ|m| = 13.26 μB on 5 of 37 sites
SCF iter   1: F=-76028.748823 eV  dr2=6.06e3  M=1.939 μB ∫|m|=2.259 μB
SCF iter   2: F=-78983.800493 eV  dr2=3.70e3  M=1.086 μB ∫|m|=3.274 μB
SCF iter  19: F=-82678.742830 eV  dr2=2.61e-1  M=3.999 μB ∫|m|=5.460 μB
SCF iter  36: F=-82678.975227 eV  dr2=4.21e-6  M=4.000 μB ∫|m|=5.497 μB
SCF converged after 36 iterations
Magnetization: 4.0000 μB (146.0000 up, 142.0000 down)
Absolute magnetization: 5.5084 μB (∫|ρ↑−ρ↓|, with the PAW one-centre terms)
E sigma→0 (E₀):  -82678.969711 eV

Our DFT code, spin-polarised r²SCAN+U with U in eV of Os 3.77, Yb 6.44, polymorph S6, seeded moments: nominal charges (some lines and columns)
Crystal: 37 atoms, lattice volume = 488.170 Å³
Starting moments: Σ|m| = 11.4 μB on 3 of 37 sites
SCF iter   1: dr2=6.22e3  M=1.256 μB ∫|m|=1.681 μB
SCF iter   2: dr2=1.24e3  M=6.773 μB ∫|m|=9.409 μB
SCF iter  16: F=-82678.839463 eV  dr2=1.78e-1  M=3.994 μB ∫|m|=5.031 μB
SCF iter  31: F=-82679.004183 eV  dr2=4.79e-6  M=3.886 μB ∫|m|=4.950 μB
SCF converged after 31 iterations
Magnetization: 3.8860 μB (145.9430 up, 142.0570 down)
Absolute magnetization: 4.9709 μB (∫|ρ↑−ρ↓|, with the PAW one-centre terms)
E sigma→0 (E₀):  -82679.000932 eV

Our DFT code, spin-polarised r²SCAN+U with U in eV of Os 3.77, Yb 6.44, polymorph S6, seeded moments: last state (some lines and columns)
Crystal: 37 atoms, lattice volume = 488.170 Å³
Starting moments: Σ|m| = 4.43 μB on 7 of 37 sites
SCF iter   1: dr2=6.01e3  M=0.839 μB ∫|m|=1.073 μB
SCF iter   2: dr2=4.73e2  M=2.443 μB ∫|m|=3.710 μB
SCF iter  20: F=-82678.765857 eV  dr2=2.77e-1  M=3.638 μB ∫|m|=4.911 μB
SCF iter  39: F=-82679.004442 eV  dr2=1.25e-5  M=3.887 μB ∫|m|=4.950 μB
SCF converged after 39 iterations
Magnetization: 3.8866 μB (145.9433 up, 142.0567 down)
Absolute magnetization: 4.9716 μB (∫|ρ↑−ρ↓|, with the PAW one-centre terms)
E sigma→0 (E₀):  -82679.001200 eV

Our DFT code, spin-polarised r²SCAN+U with U in eV of Os 3.66, Yb 7.67, polymorph S8, seeded moments: free atoms (some lines and columns)
Crystal: 37 atoms, lattice volume = 531.551 Å³
Starting moments: Σ|m| = 13.52 μB on 6 of 37 sites
SCF iter   1: F=-78759.035411 eV  dr2=3.60e3  M=7.924 μB ∫|m|=8.695 μB
SCF iter   2: F=-80945.427758 eV  dr2=1.67e3  M=0.099 μB ∫|m|=5.600 μB
SCF iter  10: F=-82115.620476 eV  dr2=4.44e2  M=7.845 μB ∫|m|=8.539 μB
SCF iter  19: F=-82678.087515 eV  dr2=3.98e-7  M=4.000 μB ∫|m|=6.368 μB
SCF converged after 19 iterations
Magnetization: 4.0000 μB (146.0000 up, 142.0000 down)
Absolute magnetization: 6.3900 μB (∫|ρ↑−ρ↓|, with the PAW one-centre terms)
E sigma→0 (E₀):  -82678.087515 eV

Our DFT code, spin-polarised r²SCAN+U with U in eV of Os 3.66, Yb 7.67, polymorph S8, seeded moments: nominal charges (some lines and columns)
Crystal: 37 atoms, lattice volume = 531.551 Å³
Starting moments: Σ|m| = 11.62 μB on 4 of 37 sites
SCF iter   1: dr2=3.65e3  M=0.956 μB ∫|m|=1.801 μB
SCF iter   2: dr2=5.71e2  M=6.017 μB ∫|m|=8.461 μB
SCF iter  28: F=-82671.655097 eV  dr2=7.57e0  M=4.000 μB ∫|m|=7.524 μB
SCF iter  55: F=-82677.609940 eV  dr2=2.55e-6  M=6.000 μB ∫|m|=8.388 μB
SCF converged after 55 iterations
Magnetization: 6.0000 μB (147.0000 up, 141.0000 down)
Absolute magnetization: 8.3941 μB (∫|ρ↑−ρ↓|, with the PAW one-centre terms)
E sigma→0 (E₀):  -82677.609940 eV

Our DFT code, spin-polarised r²SCAN+U with U in eV of Os 3.66, Yb 7.67, polymorph S8, seeded moments: last state (some lines and columns)
Crystal: 37 atoms, lattice volume = 531.551 Å³
Starting moments: Σ|m| = 6.25 μB on 8 of 37 sites
SCF iter   1: dr2=3.42e3  M=7.750 μB ∫|m|=7.996 μB
SCF iter   2: dr2=1.63e3  M=0.000 μB ∫|m|=2.350 μB
SCF iter  12: F=-82677.868220 eV  dr2=1.06e-2  M=6.000 μB ∫|m|=7.068 μB
SCF iter  23: F=-82677.880986 eV  dr2=6.34e-6  M=6.000 μB ∫|m|=7.166 μB
SCF converged after 23 iterations
Magnetization: 6.0000 μB (147.0000 up, 141.0000 down)
Absolute magnetization: 7.1796 μB (∫|ρ↑−ρ↓|, with the PAW one-centre terms)
E sigma→0 (E₀):  -82677.880986 eV
